# Excerpts of the DFT runs: LiInAgAuI6

Calculated with VASP (r²SCAN+rVV10).

The nominal charges in LiInAgAuI6 are Li +1, In +3, Ag +1, Au +1 and I -1.

VASP, the last line of OSZICAR for every state that had DFT:
polymorph F1, state F1-1, 20 atoms: 1 F= -.49261138E+03 E0= -.49261138E+03  d E =-.716800E-49
    E0 / atoms = -492.61138 / 20 = -24.63057 eV
polymorph F1, state S9, 20 atoms: 1 F= -.49258276E+03 E0= -.49258276E+03  d E =-.229009E-33
    E0 / atoms = -492.58276 / 20 = -24.62914 eV
polymorph S97, state S97, 60 atoms: 1 F= -.14777110E+04 E0= -.14777110E+04  d E =-.237743E-44
    E0 / atoms = -1477.71100 / 60 = -24.62852 eV
polymorph S79, state S79, 40 atoms: 1 F= -.98511400E+03 E0= -.98511400E+03  d E =-.763880E-67
    E0 / atoms = -985.11400 / 40 = -24.62785 eV
polymorph S96, state S96, 40 atoms: 1 F= -.98510214E+03 E0= -.98510214E+03  d E =-.327048E-25
    E0 / atoms = -985.10214 / 40 = -24.62755 eV
polymorph S102, state S122, 20 atoms: 1 F= -.49254962E+03 E0= -.49254962E+03  d E =-.396802E-30
    E0 / atoms = -492.54962 / 20 = -24.62748 eV
polymorph F3, state F3-1, 40 atoms: 1 F= -.98509376E+03 E0= -.98509376E+03  d E =-.337428E-23
    E0 / atoms = -985.09376 / 40 = -24.62734 eV
polymorph S102, state S102, 20 atoms: 1 F= -.49253632E+03 E0= -.49253632E+03  d E =-.153489E-89
    E0 / atoms = -492.53632 / 20 = -24.62682 eV
polymorph F2, state F2-1, 20 atoms: 1 F= -.49252409E+03 E0= -.49252409E+03  d E =-.114795E-68
    E0 / atoms = -492.52409 / 20 = -24.62620 eV
polymorph F1, state F1-30, 20 atoms: 1 F= -.49251801E+03 E0= -.49251801E+03  d E =-.356146E-36
    E0 / atoms = -492.51801 / 20 = -24.62590 eV
polymorph F3, state F3-32, 40 atoms: 1 F= -.98502128E+03 E0= -.98502128E+03  d E =-.572145E-16
    E0 / atoms = -985.02128 / 40 = -24.62553 eV
polymorph F2, state F2-6, 40 atoms: 1 F= -.98501336E+03 E0= -.98501336E+03  d E =-.112765E-64
    E0 / atoms = -985.01336 / 40 = -24.62533 eV
polymorph S101, state S101, 20 atoms: 1 F= -.49248121E+03 E0= -.49248121E+03  d E =-.614076E-16
    E0 / atoms = -492.48121 / 20 = -24.62406 eV
polymorph F1, state F1-37, 40 atoms: 1 F= -.98495513E+03 E0= -.98495513E+03  d E =-.217034E-36
    E0 / atoms = -984.95513 / 40 = -24.62388 eV
polymorph F3, state F3-54, 40 atoms: 1 F= -.98494742E+03 E0= -.98494742E+03  d E =-.357119E-15
    E0 / atoms = -984.94742 / 40 = -24.62369 eV
polymorph S134, state S134, 40 atoms: 1 F= -.98494465E+03 E0= -.98494465E+03  d E =-.143266E-13
    E0 / atoms = -984.94465 / 40 = -24.62362 eV
polymorph S101, state S111, 60 atoms: 1 F= -.14773553E+04 E0= -.14773553E+04  d E =-.167326E-63
    E0 / atoms = -1477.35530 / 60 = -24.62259 eV
polymorph S109, state S358, 20 atoms: 1 F= -.49235602E+03 E0= -.49235602E+03  d E =-.430260E-12
    E0 / atoms = -492.35602 / 20 = -24.61780 eV
polymorph F1, state F1-237, 40 atoms: 1 F= -.98468609E+03 E0= -.98468609E+03  d E =-.642365E-16
    E0 / atoms = -984.68609 / 40 = -24.61715 eV
polymorph F2, state F2-91, 40 atoms: 1 F= -.98467497E+03 E0= -.98467497E+03  d E =-.322156E-28
    E0 / atoms = -984.67497 / 40 = -24.61687 eV
polymorph F3, state F3-196, 40 atoms: 1 F= -.98455294E+03 E0= -.98455294E+03  d E =-.204693E-23
    E0 / atoms = -984.55294 / 40 = -24.61382 eV
polymorph F2, state F2-278, 40 atoms: 1 F= -.98454763E+03 E0= -.98454763E+03  d E =-.814250E-32
    E0 / atoms = -984.54763 / 40 = -24.61369 eV
polymorph S1541, state S1541, 20 atoms: 1 F= -.49222861E+03 E0= -.49222861E+03  d E =-.431975E-48
    E0 / atoms = -492.22861 / 20 = -24.61143 eV
polymorph S1174, state S1174, 20 atoms: 1 F= -.49218977E+03 E0= -.49218977E+03  d E =-.168485E-44
    E0 / atoms = -492.18977 / 20 = -24.60949 eV
polymorph F1, state F1-SQS, 40 atoms: 1 F= -.98397244E+03 E0= -.98397244E+03  d E =-.115070E-43
    E0 / atoms = -983.97244 / 40 = -24.59931 eV
The same for the competing phases that are in no reaction up to 1200 K:
AgAu, 2 atoms: 1 F= -.68357390E+02 E0= -.68356212E+02  d E =-.235637E-02
    E0 / atoms = -68.35621 / 2 = -34.17811 eV
IIn (a lone molecule), 2 atoms: 1 F= -.46264431E+02 E0= -.46264431E+02  d E =-.197413E-17
    E0 / atoms = -46.26443 / 2 = -23.13222 eV
ILi (a lone molecule), 2 atoms: 1 F= -.29176701E+02 E0= -.29176701E+02  d E =-.117319E-19
    E0 / atoms = -29.17670 / 2 = -14.58835 eV
AgI (a lone molecule), 2 atoms: 1 F= -.41273387E+02 E0= -.41273387E+02  d E =-.365578E-15
    E0 / atoms = -41.27339 / 2 = -20.63669 eV

VASP's OSZICAR for state F1-1:
       N       E                     dE             d eps       ncg     rms          rms(c)
DAV:   1    -0.492606168144E+03   -0.49261E+03   -0.46310E+00  6992   0.139E+01    0.620E+00
DAV:   2    -0.492614761468E+03   -0.85933E-02   -0.56456E-01  7952   0.585E+00    0.475E+00
DAV:   3    -0.492609330359E+03    0.54311E-02   -0.66082E-02  7952   0.304E+00    0.192E+00
DAV:   4    -0.492610964552E+03   -0.16342E-02   -0.29172E-02  7648   0.136E+00    0.371E-01
DAV:   5    -0.492611356554E+03   -0.39200E-03   -0.99121E-03  7784   0.616E-01    0.388E-01
DAV:   6    -0.492611373544E+03   -0.16990E-04   -0.88719E-04  7864   0.302E-01    0.248E-01
DAV:   7    -0.492611356793E+03    0.16751E-04   -0.52524E-04  7800   0.172E-01    0.927E-02
DAV:   8    -0.492611366163E+03   -0.93708E-05   -0.18466E-04  7528   0.111E-01    0.690E-02
DAV:   9    -0.492611370732E+03   -0.45685E-05   -0.22179E-05  4896   0.390E-02
   1 F= -.49261137E+03 E0= -.49261137E+03  d E =-.145131E-92

VASP's OUTCAR for state F1-1, positions and forces, with the atoms in the order Li Li Ag Ag In In I I I I I I I I I I I I Au Au:
 POSITION                                       TOTAL-FORCE (eV/Angst)
 -----------------------------------------------------------------------------------
      2.83757      0.74201      1.30151         0.003072      0.004386      0.009127
      2.81590      3.47126      6.94883        -0.003155      0.004262      0.002483
      9.35549      4.95205     10.09501         0.012812     -0.003346     -0.001088
      8.57579      6.04274     12.79446         0.000243     -0.000980      0.003536
      5.75000      7.49180     15.79015        -0.000055     -0.000007     -0.000862
      5.83577      2.10496      4.10113         0.001551     -0.001658      0.000551
      7.28485      5.66329      0.65617         0.002298      0.000144     -0.002028
      7.59454      7.33061     10.42759        -0.007669     -0.003860      0.005892
      4.19115      5.83332      7.45980         0.003868     -0.005818     -0.007008
      7.31489      5.30390     15.22308        -0.002229      0.000614     -0.001100
      4.32992      2.57493     16.44936         0.000071     -0.003797      0.002029
      4.37318      1.27595      6.27493         0.001497      0.005944     -0.010610
      7.70973      2.58873      9.35810        -0.007771      0.009561     -0.005857
      4.31253      2.96651      1.98690         0.003043     -0.000730      0.005430
      7.40695      1.17525     13.59739        -0.001657     -0.002125      0.006929
      4.26710      7.03524      3.45504        -0.004605      0.005091      0.001028
      4.40688      3.82456     12.52318         0.005735      0.000286     -0.004239
      7.31915      4.30723      4.77857        -0.000158     -0.004241     -0.003373
      5.86785      4.25135      8.62858        -0.002418     -0.000822      0.006760
      5.99317      5.52135     11.36310        -0.004474     -0.002903     -0.007599
 -----------------------------------------------------------------------------------
    total drift:                                0.006295      0.004997      0.011211
